# Excerpts of the magnetic runs: Ce3Sc5Al8O24

The nominal charges in Ce3Sc5Al8O24 are Ce +3, Sc +3, Al +3 and O -2.

Starting structure, polymorph F3 (state F3-2), as r²SCAN+rVV10 relaxed it
atoms  volume (Å³ an atom)
40     9.961

Our DFT code, linear response in r²SCAN+U, polymorph F3, in a first state, with U in = Ce 4.0 eV, cell repeated 1×1×1
Crystal: 40 atoms, lattice volume = 398.447 Å³
The response gave no U.

Mean energy of the shell's filled levels (eV), polymorph F3, and the U at which r²SCAN+U meets HSE06: U in + (HSE06 − at U in) / (at U in + 1 − at U in)
element  measured from                      HSE06  at U in  at U in + 1  U (eV)
Ce       the mean of the filled O p levels  4.157  2.877    2.408        1.27

Our DFT code, linear response in r²SCAN+U, polymorph F3, in the lowest state of an earlier search, with U in = Ce 1.27 eV, cell repeated 1×1×1
Crystal: 40 atoms, lattice volume = 398.447 Å³
Ce (atom 37 and its equivalents): n₀ = 1.2135, χ₀ = -0.0578 eV⁻¹, χ = -0.0462 eV⁻¹, U = 4.332 eV
Ce (atom 38 and its equivalents): n₀ = 1.2099, χ₀ = -0.0583 eV⁻¹, χ = -0.0465 eV⁻¹, U = 4.347 eV
Ce (atom 39 and its equivalents): n₀ = 1.2575, χ₀ = -0.0710 eV⁻¹, χ = -0.0535 eV⁻¹, U = 4.596 eV

Our DFT code, linear response in r²SCAN+U, polymorph F3, in the lowest state of an earlier search, with U in = Ce 4.42 eV, cell repeated 1×1×1
Crystal: 40 atoms, lattice volume = 398.447 Å³
Ce (atom 37 and its equivalents): n₀ = 1.1559, χ₀ = -0.0353 eV⁻¹, χ = -0.0312 eV⁻¹, U = 3.658 eV
Ce (atom 38 and its equivalents): n₀ = 1.1521, χ₀ = -0.0351 eV⁻¹, χ = -0.0311 eV⁻¹, U = 3.659 eV
Ce (atom 39 and its equivalents): n₀ = 1.1955, χ₀ = -0.0429 eV⁻¹, χ = -0.0369 eV⁻¹, U = 3.824 eV

Our DFT code, linear response in r²SCAN+U, polymorph F3, in the lowest state of the search below, with U in = Ce 3.71 eV, cell repeated 1×1×1
Crystal: 40 atoms, lattice volume = 398.447 Å³
Ce (atom 37 and its equivalents): n₀ = 1.1671, χ₀ = -0.0392 eV⁻¹, χ = -0.0341 eV⁻¹, U = 3.806 eV
Ce (atom 38 and its equivalents): n₀ = 1.1633, χ₀ = -0.0391 eV⁻¹, χ = -0.0341 eV⁻¹, U = 3.802 eV
Ce (atom 39 and its equivalents): n₀ = 1.2082, χ₀ = -0.0475 eV⁻¹, χ = -0.0400 eV⁻¹, U = 3.959 eV

U by element, polymorph F3. The U used comes from the state before the last search, as the mean over that element's sites, and the last column is how far it moves when recalculated in that search's lowest state
element  U used (eV)  from             change (eV)
Ce       3.71         linear response  0.15

Occupation-matrix control in r²SCAN+U, polymorph F3, Ce with 1 electrons: 11 of 11 starts converged (its two orbital bases give 11 distinct high-spin fillings), and the lowest 10 are listed.
  
start                above lowest (eV an ion)  gap (eV)  moments (μB)
↑ yz2, ↓ none        0.0000                    3.13      Ce |m| 0.93 to 0.95
↑ xyz, ↓ none        0.0001                    3.12      Ce |m| 0.93 to 0.95
↑ x(y2-z2), ↓ none   0.0056                    3.11      Ce |m| 0.93 to 0.95
↑ xz2, ↓ none        0.0057                    3.12      Ce |m| 0.93 to 0.95
↑ y(z2-x2), ↓ none   0.0099                    3.13      Ce |m| 0.93 to 0.95
↑ y(3x2-y2), ↓ none  0.0102                    3.11      Ce |m| 0.93 to 0.95
↑ y3, ↓ none         0.0150                    3.11      Ce |m| 0.93 to 0.95
↑ z3, ↓ none         0.0151                    3.13      Ce |m| 0.93 to 0.95
↑ x(x2-3y2), ↓ none  0.0151                    3.14      Ce |m| 0.93 to 0.95
↑ x3, ↓ none         0.0154                    3.12      Ce |m| 0.93 to 0.95

The routes to the ground state at that U, polymorph F3. Each is named for its start, which the run is free to leave. The fillings tried have the nominal charge's count of electrons, or one within an electron of it. Where none of them beat the state that the search began with, an element's lowest filling is that state's
route                          E (eV)         gap (eV)  moments (μB)
lowest of all                  -48518.50276   3.13      Ce +0.95,+0.95,+0.93
each element's lowest filling  -48518.50276   3.13      Ce +0.95,+0.95,+0.93
Our code's search              -48518.48824   3.129     Ce +0.95,+0.95,+0.93
U-ramping                      not converged            none

Unlike fillings after relaxation of the cell and atoms in r²SCAN+U+D4, polymorph F3. The spin orders are calculated on filling 1
state      atoms  volume (Å³ an atom)  space group  E (eV)        gap (eV)  moments (μB)
filling 1  40     9.996                P1           -48522.77794  3.181     Ce +0.95,+0.95,+0.93
filling 2  40     9.997                P1           -48522.76226  3.158     Ce +0.95,+0.95,+0.93

The primitive cell to which the supercells and wavevectors below refer, and its spins, polymorph F3
a =   7.2549  -0.0005   0.0013  (Å; length 7.255)
b =  -0.0025   7.4048  -0.0003  (Å; length 7.405)
c =  -0.0037  -0.0097   7.4433  (Å; length 7.443)
element  fractional position   moment (μB)
Ce       0.5044 0.9988 0.4962  +0.95
Ce       0.0095 0.4967 0.9950  +0.95
Ce       0.0186 0.5055 0.4938  +0.93

Collinear spin orders in r²SCAN+U, polymorph F3, with the occupation matrices held (which in tests changed such energies by up to about a third): the lowest 14 of 20, each against parallel spins in its own supercell (rows of the matrix on the primitive cell)
supercell    spins   above parallel (meV a primitive cell)  gap (eV)
100/010/001  udd     -0.081                                 3.18
110/020/001  uddduu  -0.063                                 3.21
200/010/001  uddduu  -0.056                                 3.21
100/020/001  uddduu  -0.055                                 3.19
200/010/001  uuuddd  -0.047                                 3.21
101/010/002  uudddu  -0.042                                 3.21
110/020/001  uuuddd  -0.041                                 3.21
100/020/001  uuuddd  -0.031                                 3.19
200/010/001  ududuu  -0.021                                 3.18
110/020/001  ududuu  -0.021                                 3.18
110/020/001  uuuddu  -0.020                                 3.18
110/020/001  uudddu  -0.017                                 3.21
200/010/001  uuuddu  -0.016                                 3.18
100/020/001  uudddu  -0.007                                 3.19

The order that is called the lowest from here on, polymorph F3
udd in 100/010/001

Heisenberg fit, E = −Σ J s·s′ over pairs of unit spins within 7.0 Å, polymorph F3: 20 orders, rms energy 0.036 meV, rms miss of an order that is left out 0.011 meV
pair   distance (Å)  pairs a cell  J (meV)  error (meV)
Ce–Ce  3.71–3.73     2             0.011    0.001
Ce–Ce  5.07–5.07     1             -0.012   0.002
Ce–Ce  5.15–5.15     1             -0.002   0.002
Ce–Ce  5.22–5.22     1             -0.005   0.002
Ce–Ce  5.29–5.29     1             -0.004   0.002
Ce–Ce  6.34–6.36     2             -0.003   0.001
Ce–Ce  6.37–6.38     3             -0.003   0.001
Ce–Ce  6.40–6.41     3             -0.002   0.001

Our DFT code, HSE06, polymorph F3, the lowest order, run in supercell 101/010/002
Crystal: 80 atoms, lattice volume = 799.719 Å³
Magnetization: -2.0000 μB (258.0000 up, 260.0000 down)
Absolute magnetization: 6.3386 μB (∫|ρ↑−ρ↓|, with the PAW one-centre terms)
E sigma→0 (E₀):  -96813.971657 eV

Our DFT code, HSE06, polymorph F3, a rival (uudddu in 101/010/002), run in supercell 101/010/002
Crystal: 80 atoms, lattice volume = 799.719 Å³
Magnetization: 0.0000 μB (259.0000 up, 259.0000 down)
Absolute magnetization: 6.3360 μB (∫|ρ↑−ρ↓|, with the PAW one-centre terms)
E sigma→0 (E₀):  -96813.971435 eV

That rival above the lowest order, polymorph F3. It is the closest among the orders that fit one supercell with the lowest, kept their moments before the hybrid and differ from it in the fitted pairs' alignments. The hybrid's difference is rounded to a hundredth of a meV
functional  meV a primitive cell
r²SCAN+U    0.039
HSE06       0.110
other orders that lie below that rival in r²SCAN+U and weren't run in HSE06: 4, the nearest within 0.018 meV of the lowest

No Monte Carlo for polymorph F3, as the fit doesn't determine the couplings: the orders' rms energy is under a tenth of a meV
range of the orders' energies, a spin, over k_B (K): 0.373

The lowest order after its own relaxation in r²SCAN+U+D4, polymorph F3
state         atoms  volume (Å³ an atom)  space group  E (eV)        gap (eV)  moments (μB)
lowest order  40     9.996                P1           -48522.77802  3.181     Ce +0.95,-0.95,-0.93



Our DFT code, the run with spin–orbit coupling, polymorph F3. Fully relativistic potentials give this energy a zero of its own.
  R²SCAN+U gives a shell that isn't half full too little orbital moment, in an f shell by several times, so its orbital and total
  moments here are unreliable
Magnetization: |M| = 0.9919 μB,  M = (-0.9919, +0.0000, +0.0004) μB
E sigma→0 (E₀):  -48469.284800 eV
--- Hubbard shell moments (per corrected site; Tr N in electrons; μ in μ_B) ---
  shell 0 (Ce): Tr N=1.1648  μ_S=(+0.9880, -0.0001, +0.0004)  μ_L=(-0.1872, -0.0001, -0.0004)  μ=(+0.8008, -0.0001, +0.0000)
  shell 1 (Ce): Tr N=1.1615  μ_S=(-0.9881, -0.0000, -0.0000)  μ_L=(+0.1911, -0.0006, +0.0002)  μ=(-0.7971, -0.0006, +0.0001)
  shell 2 (Ce): Tr N=1.1979  μ_S=(-0.9854, +0.0001, +0.0000)  μ_L=(+0.2091, -0.0008, -0.0005)  μ=(-0.7763, -0.0007, -0.0004)

Our DFT code, high-frequency dielectric tensor by linear response in HSE06, polymorph F3, and the hybrid's share of exact exchange
  3.987    0.003    0.001
  0.004    3.913    0.007
  0.001    0.007    3.949
3 / trace = 3 / 11.848 = 0.253
Our DFT code warned that the k-mesh looks too coarse for this response.

On the structure relaxed in r2SCAN+EpsX+D4, polymorph F3 (40 atoms, P1, 9.788 Å³ an atom). The gaps are between the points of a coarse k-mesh, and so are upper limits
method and order                E (eV)        gap (eV)  net moment (μB)  moments (μB)
r2SCAN+EpsX+D4, lowest order    -48510.57492  4.636     -1.0             Ce +0.95,-0.95,-0.93
r2SCAN+EpsX+D4, parallel spins  -48510.57484  4.635     3.0              Ce +0.95,+0.95,+0.93
HSE06+D4, lowest order          -48417.39501  3.31      -1.0             Ce +0.95,-0.95,-0.92

The lowest order's own cell after that relaxation, and its moments over 0.3 μB, polymorph F3
a =   7.2084  -0.0001   0.0020  (Å; length 7.208)
b =  -0.0021   7.3507   0.0007  (Å; length 7.351)
c =  -0.0031  -0.0086   7.3887  (Å; length 7.389)
element  fractional position   moment (μB)
Ce       0.5045 0.9984 0.4962  +0.95
Ce       0.0095 0.4964 0.9950  -0.95
Ce       0.0174 0.5054 0.4936  -0.93
